# A swap for S11: Lu3B8Sb5O24

Its self-consistent runs, the preliminary ones and those for corrections included. Energies and band edges depend on the cutoff and k-points, and different programs and functionals share no zero. A gap that is reported also takes in k-points off these meshes
| Program | Functional | Cutoff (eV) | Cell | Å³/atom | k-points | Energy (eV) | Band edges on its mesh (eV) | Pressure (GPa) | Largest force (eV/Å) |
| --- | --- | --- | --- | --- | --- | --- | --- | --- | --- |
| Our DFT code | r2scan+rvv10 | 500 | Lu3Sb5B8O24 | 11.926 | 14 | −91634.54629 | 7.5419 11.6650 | −0.501 | 0.1521 |
| Our DFT code | r2scan+rvv10 | 500 | Lu3Sb5B8O24 | 11.877 | 14 | −91634.55394 | 7.6139 11.7328 | −0.002 | 0.0058 |
| Our DFT code | r2scan+rvv10 | 500 | Lu3Sb5B8O24 | 11.877 | 42 | −91634.55396 | 7.6107 11.7216 | −0.002 | 0.0058 |
| Our DFT code | r2scan+rvv10 | 500 | Lu9Sb15B24O72 | 11.877 | 4 | −274903.28144 | 7.6883 11.7228 | −0.561 | 0.0275 |
| Our DFT code | r2scan+rvv10 (spin) | 500 | Lu9Sb15B24O72 | 11.877 | 4 | −274903.28144 | 7.6883 11.7228 | −0.561 | 0.0275 |
| Our DFT code | r2scan+rvv10 | 500 | Lu9Sb15B24O72 | 11.877 | 4 | −274903.33534 | 7.6667 11.7250 | −0.519 | 0.0140 |
| Our DFT code | r2scan+rvv10 (spin) | 500 | Lu9Sb15B24O72 | 11.877 | 4 | −274903.33534 | 7.6667 11.7250 | −0.519 | 0.0139 |
| Our DFT code | r2scan+rvv10 | 500 | Lu9Sb15B24O72 | 11.877 | 4 | −274903.21981 | 7.7504 11.7001 | −0.100 | 0.0209 |
| Our DFT code | r2scan+rvv10 (spin) | 500 | Lu9Sb15B24O72 | 11.877 | 4 | −274903.21981 | 7.7504 11.7001 | −0.100 | 0.0209 |
| Our DFT code | r2scan+rvv10 | 500 | Lu3Sb5B8O24 | 11.877 | 19 | −91634.55396 | 7.6178 11.7380 | −0.002 | 0.0057 |
| Our DFT code | r2scan+rvv10 | 500 | Lu3Sb5B8O24 | 11.877 | 14 | −91634.55394 | 7.6139 11.7328 |  |  |
| Our DFT code | r2scan+rvv10 | 500 | Lu3Sb5B8O24 | 11.877 | 10 | −91634.55389 | 7.6234 11.7548 | −0.002 | 0.0057 |
| Our DFT code | r2scan+rvv10 | 500 | Lu9Sb15B24O72 | 11.877 | 7 | −274903.33543 | 7.6667 11.7245 | −0.519 | 0.0139 |
| Our DFT code | r2scan+rvv10 | 500 | Lu9Sb15B24O72 | 11.877 | 7 | −274903.28157 | 7.6883 11.7114 | −0.561 | 0.0275 |
| Our DFT code | r2scan+rvv10 | 500 | Lu9Sb15B24O72 | 11.877 | 7 | −274903.21999 | 7.7504 11.6803 | −0.100 | 0.0209 |
| Our DFT code | r2scan+rvv10 | 500 | Lu9Sb15B24O72 | 11.877 | 4 | −274903.66154 | 7.6239 11.7549 | −0.003 | 0.0107 |
